# A pull to the peak of the stress for F1-1: BaTi12Zn4

Its self-consistent runs, the preliminary ones and those for corrections included. Energies and band edges depend on the cutoff and k-points, and different programs and functionals share no zero
| Program | Functional | Cutoff (eV) | Cell | Å³/atom | k-points | Energy (eV) | Pressure (GPa) | Largest force (eV/Å) |
| --- | --- | --- | --- | --- | --- | --- | --- | --- |
| Our DFT code | r2scan+rvv10 | 500 | Ba2Ti24Zn8 | 18.949 | 15 | −98610.87850 | −0.001 | 0.0017 |
| Our DFT code | r2scan+rvv10 | 500 | Ba2Ti24Zn8 | 18.953 | 28 | −98610.87509 | 0.001 | 0.0019 |
| Our DFT code | r2scan+rvv10 | 500 | Ba2Ti24Zn8 | 19.035 | 21 | −98610.87078 | −0.232 | 0.0017 |
| Our DFT code | r2scan+rvv10 | 500 | Ba2Ti24Zn8 | 19.306 | 21 | −98610.83946 | −0.948 | 0.0002 |
| Our DFT code | r2scan+rvv10 | 500 | Ba2Ti24Zn8 | 18.981 | 21 | −98610.87148 | −0.084 | 0.0017 |
| Our DFT code | r2scan+rvv10 | 500 | Ba2Ti24Zn8 | 18.983 | 21 | −98610.87148 | −0.090 | 0.0019 |
| Our DFT code | r2scan+rvv10 | 500 | Ba2Ti24Zn8 | 19.058 | 21 | −98610.79031 | −0.325 | 0.0018 |
| Our DFT code | r2scan+rvv10 | 500 | Ba2Ti24Zn8 | 19.125 | 21 | −98610.58894 | −0.555 | 0.0004 |
| Our DFT code | r2scan+rvv10 | 500 | Ba2Ti24Zn8 | 19.154 | 21 | −98610.25590 | −0.311 | 0.0004 |
| Our DFT code | r2scan+rvv10 | 500 | Ba2Ti24Zn8 | 19.277 | 21 | −98610.26884 | −0.402 | 0.0004 |
| Our DFT code | r2scan+rvv10 | 500 | Ba2Ti24Zn8 | 19.709 | 21 | −98610.29876 | −0.498 | 0.0003 |
| Our DFT code | r2scan+rvv10 | 500 | Ba2Ti24Zn8 | 19.857 | 21 | −98610.30198 | −0.464 | 0.0015 |
| Our DFT code | r2scan+rvv10 | 500 | Ba2Ti24Zn8 | 20.070 | 21 | −98610.30539 | −0.345 | 0.0003 |
| Our DFT code | r2scan+rvv10 | 500 | Ba2Ti24Zn8 | 20.956 | 21 | −98610.31961 | −0.279 | 0.0010 |
| Our DFT code | r2scan+rvv10 | 500 | Ba2Ti24Zn8 | 20.391 | 21 | −98610.31526 | −0.193 | 0.0004 |
| Our DFT code | r2scan+rvv10 | 500 | Ba2Ti24Zn8 | 20.637 | 21 | −98610.32199 | −0.186 | 0.0005 |
| Our DFT code | r2scan+rvv10 | 500 | Ba2Ti24Zn8 | 20.789 | 21 | −98610.32295 | −0.221 | 0.0005 |
| Our DFT code | r2scan+rvv10 | 500 | Ba2Ti24Zn8 | 20.719 | 21 | −98610.32295 | −0.198 | 0.0006 |
| Our DFT code | r2scan+rvv10 | 500 | Ba2Ti24Zn8 | 20.729 | 21 | −98610.32291 | −0.237 | 0.0016 |
| Our DFT code | r2scan+rvv10 | 500 | Ba2Ti24Zn8 | 20.721 | 21 | −98610.32294 | −0.205 | 0.0007 |
| Our DFT code | r2scan+rvv10 | 500 | Ba2Ti24Zn8 | 19.096 | 21 | −98610.69972 | −0.473 | 0.0018 |
| Our DFT code | r2scan+rvv10 | 500 | Ba2Ti24Zn8 | 19.090 | 21 | −98610.69976 | −0.453 | 0.0016 |
| Our DFT code | r2scan+rvv10 | 500 | Ba2Ti24Zn8 | 19.085 | 21 | −98610.69978 | −0.448 | 0.0002 |
| Our DFT code | r2scan+rvv10 | 500 | Ba2Ti24Zn8 | 19.144 | 21 | −98610.44243 | −0.467 | 0.0010 |
| Our DFT code | r2scan+rvv10 | 500 | Ba2Ti24Zn8 | 19.200 | 21 | −98610.44564 | −0.560 | 0.0012 |
| Our DFT code | r2scan+rvv10 | 500 | Ba2Ti24Zn8 | 19.281 | 21 | −98610.44782 | −0.677 | 0.0004 |
| Our DFT code | r2scan+rvv10 | 500 | Ba2Ti24Zn8 | 19.203 | 21 | −98610.52234 | −0.655 | 0.0011 |
| Our DFT code | r2scan+rvv10 | 500 | Ba2Ti24Zn8 | 19.197 | 21 | −98610.52236 | −0.626 | 0.0015 |
| Our DFT code | r2scan+rvv10 | 500 | Ba2Ti24Zn8 | 19.356 | 21 | −98610.36720 | −0.619 | 0.0008 |
| Our DFT code | r2scan+rvv10 | 500 | Ba2Ti24Zn8 | 19.426 | 21 | −98610.36924 | −0.664 | 0.0003 |
| Our DFT code | r2scan+rvv10 | 500 | Ba2Ti24Zn8 | 19.467 | 21 | −98610.36976 | −0.688 | 0.0001 |
